# Local structure and the atoms' vibrations: Sn2B2OF8, polymorph S9

The nominal charges in Sn2B2OF8 are Sn +2, B +3, O -2 and F -1.

Local structure and the atoms' vibrations of polymorph S9: near contacts, from the learned potential's harmonic phonons
| Pair | Contacts in the primitive cell | Mean length (Å) | Static variance (Å²) | Thermal σ² at 20 K (Å²) | At 300 K | Range of lengths (Å) | Range of σ² at 300 K |
| --- | --- | --- | --- | --- | --- | --- | --- |
| B–O | 8 | 1.451 | 0.0001 | 0.0026 | 0.0028 | 1.436 to 1.464 | 0.0027 to 0.0029 |
| B–F | 24 | 1.404 | 0.0003 | 0.0025 | 0.0027 | 1.379 to 1.442 | 0.0024 to 0.0032 |
| Sn–O | 4 | 2.231 | 0.0010 | 0.0030 | 0.0064 | 2.208 to 2.285 | 0.0055 to 0.0085 |
| Sn–F | 20 | 2.167 | 0.0046 | 0.0033 | 0.0064 | 2.106 to 2.305 | 0.0046 to 0.0116 |

The atoms' vibrations in S9, where β is the reduced partition function ratio for a nominal isotope one unit heavier than the element's mean mass
| Element | Kinetic energy at 300 K (meV) | Mean force constant (N/m) | 1000 ln β per mass unit at 300 K | At 600 K |
| --- | --- | --- | --- | --- |
| B | 89.21 | 589 | 165.17 | 51.06 |
| O | 65.93 | 434 | 61.78 | 18.12 |
| F | 49.46 | 187 | 20.66 | 5.74 |
| Sn | 40.26 | 145 | 0.48 | 0.12 |

Limits and warnings
The motion is harmonic, so the peaks are symmetric. These values have no error bar of their own.
With the force constants interpolated between the supercell's own wave vectors, S9 has imaginary modes down to 0.30i THz, which are left out of any sum that meets them. At q = (0, 0, −1/2) in the conventional cell's reciprocal axes, interpolation gives 0.30i THz, and a supercell that holds that wave vector gives 0.28 THz. So that mode is an artefact of the interpolation.
In S9 46% of the rms force at 600 K isn't harmonic, so its values at that temperature and above are rough.
No separate long-range electric term is added to the phonons, so the splitting of longitudinal from transverse optical modes is missing at Γ and rough near it.
Neutrons are strongly absorbed by natural B, and that absorption is left out.

Wall time and hardware
The phonons, the pair distributions and the neutron spectra together, in the learned potential, for S9 (52 atoms in the cell): 93 s on one H100 and 20 CPU cores, both shared with up to five other calculations.
